# Powder patterns and thermal motion: KTlV6Ag2Au2O18, polymorph S185

DFT here is VASP in r²SCAN+rVV10.

The nominal charges in KTlV6Ag2Au2O18 are K +1, Tl +1, V +5, Ag +1, Au +1 and O -2.

Conventional cell of polymorph S185 at 300 K, from DFT's static cell and the learned potential's expansion by zero-point and thermal motion together
| Space group | a (Å) | b | c | α (°) | β | γ |
| --- | --- | --- | --- | --- | --- | --- |
| P1 | 8.512 | 10.141 | 10.602 | 114.0 | 103.3 | 92.7 |

Its highest X-ray peaks from 2θ = 3.1° to 70°, simulated for a wavelength of 1.5406 Å and lines 0.12° wide, each given by the reflection that adds the most at its top, and how far the learned potential's own cell would shift that
| h k l | d (Å) | 2θ (°) | Peak's height (highest = 100) | Shift in 2θ (°) |
| --- | --- | --- | --- | --- |
| 0 1 0 | 9.145 | 9.66 | 100 | −0.04 |
| 1 −3 0 | 3.017 | 29.58 | 51 | −0.24 |
| 1 −2 3 | 2.900 | 30.81 | 40 | −0.16 |
| 2 0 −3 | 2.881 | 31.02 | 46 | −0.26 |
| 2 2 0 | 2.833 | 31.56 | 44 | 0.14 |
| 3 −1 0 | 2.734 | 32.73 | 43 | −0.08 |

Mean square displacements in S185 at 300 K, in the learned potential (Å²)
| O | K | V | Ag | Au | Tl |
| --- | --- | --- | --- | --- | --- |
| 0.0134 | 0.0162 | 0.0078 | 0.0251 | 0.0138 | 0.0248 |

Limits and warnings
Texture, absorption, anomalous scattering and diffuse scattering are left out.
For Ag in S185 57% of the rms force isn't harmonic at 300 K, so that element's motion is rough from there.
No separate long-range electric term is added to the phonons, so the splitting of longitudinal from transverse optical modes is missing at Γ and rough near it.
